# A search for the voltage window for S10: K4TaNbVSbO12

Its self-consistent runs, the preliminary ones and those for corrections included. Energies and band edges depend on the cutoff and k-points, and different programs and functionals share no zero
| Program | Functional | Cutoff (eV) | Cell | Å³/atom | k-points | Energy (eV) | Pressure (GPa) | Largest force (eV/Å) |
| --- | --- | --- | --- | --- | --- | --- | --- | --- |
| VASP | r2scan+rvv10 (spin) | 500 | K1Nb1O3 | 13.095 | 16 | −65.56003 |  | 0.2388 |
| VASP | r2scan+rvv10 | 600 | K1Nb1O3 | 12.877 | 12 | −65.57891 | 0.092 | 0.0191 |
| VASP | r2scan+rvv10 | 600 | K1Nb1O3 | 12.877 | 58 | −65.58123 | 0.086 | 0.0523 |
| VASP | r2scan+rvv10 (spin) | 500 | K12Sb12O36 | 14.912 | 4 | −719.39823 |  | 0.0498 |
| VASP | r2scan+rvv10 | 600 | K12Sb12O36 | 14.711 | 2 | −719.47363 | 0.028 | 0.0073 |
| VASP | r2scan+rvv10 | 600 | K12Sb12O36 | 14.711 | 6 | −719.48743 | −0.072 | 0.0044 |
| VASP | r2scan+rvv10 (spin) | 500 | K1Ta1O3 | 12.738 | 10 | −91.10489 |  | 0.0000 |
| VASP | r2scan+rvv10 | 600 | K1Ta1O3 | 12.627 | 8 | −91.10720 | 0.061 | 0.0000 |
| VASP | r2scan+rvv10 | 600 | K1Ta1O3 | 12.627 | 28 | −91.11709 | 0.030 | 0.0000 |
| VASP | r2scan+rvv10 (spin) | 500 | K4V4O12 | 15.663 | 8 | −216.45927 |  | 0.6091 |
| VASP | r2scan+rvv10 | 600 | K4V4O12 | 15.178 | 6 | −216.59901 | −0.028 | 0.0071 |
| VASP | r2scan+rvv10 | 600 | K4V4O12 | 15.178 | 22 | −216.59819 | −0.026 | 0.0101 |
| VASP | r2scan+rvv10 (spin) | 500 | K2Sb2O4 | 18.797 | 14 | −103.54346 |  | 0.0967 |
| VASP | r2scan+rvv10 | 600 | K2Sb2O4 | 18.057 | 10 | −103.56775 | 0.120 | 0.0289 |
| VASP | r2scan+rvv10 | 600 | K2Sb2O4 | 18.057 | 46 | −103.56609 | 0.091 | 0.0238 |
| VASP | r2scan+rvv10 (spin) | 500 | K4V2O7 | 17.399 | 9 | −137.06813 |  | 0.3905 |
| VASP | r2scan+rvv10 | 600 | K4V2O7 | 16.901 | 8 | −137.15319 | 0.005 | 0.0254 |
| VASP | r2scan+rvv10 | 600 | K4V2O7 | 16.901 | 33 | −137.15319 | 0.015 | 0.0247 |
| VASP | r2scan+rvv10 (spin) | 500 | K2Ta1Nb1O6 | 12.782 | 12 | −156.63288 |  | 0.0736 |
| VASP | r2scan+rvv10 | 600 | K2Ta1Nb1O6 | 12.655 | 9 | −156.63969 | 0.014 | 0.0073 |
| VASP | r2scan+rvv10 | 600 | K2Ta1Nb1O6 | 12.655 | 30 | −156.66327 | 0.000 | 0.0042 |
| VASP | r2scan+rvv10 (spin) | 500 | K4Ta3Nb1O12 | 12.767 | 5 | −338.87024 |  | 0.0249 |
| VASP | r2scan+rvv10 | 600 | K4Ta3Nb1O12 | 12.642 | 4 | −338.79997 | 0.046 | 0.0093 |
| VASP | r2scan+rvv10 | 600 | K4Ta3Nb1O12 | 12.642 | 16 | −338.89680 | 0.005 | 0.0047 |
| VASP | r2scan+rvv10 (spin) | 500 | K2Sb10O26 | 13.187 | 7 | −481.03727 |  | 0.1120 |
| VASP | r2scan+rvv10 | 600 | K2Sb10O26 | 13.044 | 5 | −481.06713 | 0.112 | 0.0363 |
| VASP | r2scan+rvv10 | 600 | K2Sb10O26 | 13.044 | 22 | −481.07715 | 0.099 | 0.0221 |
| VASP | r2scan+rvv10 (spin) | 500 | K4Ta8O22 | 12.392 | 4 | −669.77769 |  | 0.0743 |
| VASP | r2scan+rvv10 | 600 | K4Ta8O22 | 12.300 | 4 | −669.82407 | 0.037 | 0.0143 |
| VASP | r2scan+rvv10 | 600 | K4Ta8O22 | 12.300 | 10 | −669.82585 | 0.022 | 0.0150 |
| VASP | r2scan+rvv10 (spin) | 500 | K2Sb2O6 | 15.474 | 8 | −119.78812 |  | 0.0405 |
| VASP | r2scan+rvv10 | 600 | K2Sb2O6 | 15.198 | 5 | −119.80639 | 0.008 | 0.0051 |
| VASP | r2scan+rvv10 | 600 | K2Sb2O6 | 15.198 | 35 | −119.80716 | 0.033 | 0.0041 |
| VASP | r2scan+rvv10 (spin) | 500 | K4V8Sb4O32 | 15.040 | 5 | −553.97252 |  | 0.7573 |
| VASP | r2scan+rvv10 | 600 | K4V8Sb4O32 | 14.225 | 4 | −554.57532 | −0.008 | 0.0132 |
| VASP | r2scan+rvv10 | 600 | K4V8Sb4O32 | 14.225 | 12 | −554.57404 | −0.035 | 0.0127 |
| VASP | r2scan+rvv10 (spin) | 500 | K4Nb20O52 | 13.663 | 4 | −1072.39743 |  | 0.2212 |
| VASP | r2scan+rvv10 | 600 | K4Nb20O52 | 13.397 | 3 | −1072.79423 | 0.070 | 0.0166 |
| VASP | r2scan+rvv10 | 600 | K4Nb20O52 | 13.397 | 12 | −1072.79999 | 0.086 | 0.0143 |
| VASP | r2scan+rvv10 (spin) | 500 | K4Sb8O22 | 15.630 | 6 | −419.91354 |  | 0.0798 |
| VASP | r2scan+rvv10 | 600 | K4Sb8O22 | 15.425 | 4 | −419.94570 | 0.061 | 0.0117 |
| VASP | r2scan+rvv10 | 600 | K4Sb8O22 | 15.425 | 17 | −419.94806 | 0.053 | 0.0133 |
| VASP | r2scan+rvv10 (spin) | 500 | K3V5O14 | 14.844 | 8 | −240.78614 |  | 0.8259 |
| VASP | r2scan+rvv10 | 600 | K3V5O14 | 14.301 | 6 | −240.95702 | −0.049 | 0.0114 |
| VASP | r2scan+rvv10 | 600 | K3V5O14 | 14.301 | 16 | −240.95820 | −0.032 | 0.0108 |
